# A search for the whole electrode reaction for S1: Dy3Au4F13

Its self-consistent runs, the preliminary ones and those for corrections included. Energies and band edges depend on the cutoff and k-points, and different programs and functionals share no zero
| Program | Functional | Cutoff (eV) | Cell | Å³/atom | k-points | Energy (eV) | Pressure (GPa) | Largest force (eV/Å) |
| --- | --- | --- | --- | --- | --- | --- | --- | --- |
| VASP | r2scan+rvv10 (spin, 4f in the core) | 500 | Dy4Au10F42 | 15.832 | 6 | −857.57085 |  | 0.5461 |
| VASP | r2scan+rvv10 (4f in the core) | 600 | Dy4Au10F42 | 14.365 | 3 | −858.34906 | 0.047 | 0.0253 |
| VASP | r2scan+rvv10 (4f in the core) | 600 | Dy4Au10F42 | 14.401 | 4 | −858.35190 | −0.013 | 0.0081 |
| VASP | r2scan+rvv10 (4f in the core) | 600 | Dy4Au10F42 | 14.401 | 14 | −858.35226 | −0.010 | 0.0073 |
| VASP | r2scan+rvv10 (spin) | 500 | Li1F1 | 8.176 | 20 | −13.27824 |  | 0.0000 |
| VASP | r2scan+rvv10 | 600 | Li1F1 | 7.865 | 16 | −13.28396 | 0.098 | 0.0000 |
| VASP | r2scan+rvv10 | 600 | Li1F1 | 7.865 | 56 | −13.28395 | −0.220 | 0.0000 |
| VASP | r2scan+rvv10 (spin, 4f in the core) | 500 | Li2Dy2F8 | 11.926 | 14 | −143.36256 |  | 0.0466 |
| VASP | r2scan+rvv10 (4f in the core) | 600 | Li2Dy2F8 | 11.715 | 10 | −143.35739 | 0.032 | 0.0031 |
| VASP | r2scan+rvv10 (4f in the core) | 600 | Li2Dy2F8 | 11.715 | 44 | −143.35741 | 0.027 | 0.0029 |
| VASP | r2scan+rvv10 (spin) | 500 | Au1 | 17.814 | 20 | −49.47315 |  | 0.0000 |
| VASP | r2scan+rvv10 | 600 | Au1 | 17.348 | 47 | −49.40949 | −0.052 | 0.0000 |
| VASP | r2scan+rvv10 (spin) | 500 | Au1 | 17.348 | 84 | −49.42571 |  | 0.0000 |
| VASP | r2scan+rvv10 | 500 | Au1 | 17.348 | 84 | −49.42571 |  | 0.0000 |
| VASP | r2scan+rvv10 | 600 | Au1 | 17.348 | 195 | −49.43081 | −0.609 | 0.0000 |
